# Inelastic neutron scattering: Li2Cr2AsBr5, polymorph F2

The nominal charges in Li2Cr2AsBr5 are Li +1, Cr +3, As -3 and Br -1.

Inelastic neutron scattering of polymorph F2: peaks of a powder's coherent one-phonon spectrum at 20 K, from the learned potential's phonons, averaged over Q from 2 to 10 1/Å
Polymorph F2's values are those of ordering F2-1 (Cm, 20 atoms) alone. It stands for 100% of the weight at 300 K, which is its own and that of any other orderings that weren't calculated and are assigned to it. It is periodic, so disorder among the sites isn't included.
A peak is a bin, 0.56 meV wide, that stands over three combined standard errors above the dip between it and any higher one. The search starts after the first bin that lies wholly above 0.1 THz, and at most the ten highest are listed.
| Energy (meV) | THz | S (fm² per meV and atom) | Standard error of S over ten batches of directions |
| --- | --- | --- | --- |
| 9.3 | 2.24 | 0.2588 | ±0.0062 |
| 13.8 | 3.33 | 0.1861 | ±0.0050 |
| 16.6 | 4.01 | 0.1074 | ±0.0030 |
| 19.4 | 4.69 | 0.0993 | ±0.0023 |
| 20.5 | 4.96 | 0.0763 | ±0.0018 |
| 23.3 | 5.64 | 0.0331 | ±0.0012 |
| 26.7 | 6.46 | 0.0287 | ±0.0008 |
| 30.1 | 7.27 | 0.0174 | ±0.0006 |
| 31.2 | 7.54 | 0.0296 | ±0.0013 |
| 33.4 | 8.09 | 0.0306 | ±0.0013 |

Limits and warnings
The bars cover the sampling alone. Incoherent scattering, absorption, scattering by several phonons and the modes' widths are left out, as is which Q and E an instrument can reach.
In F2 48% of the rms force at 600 K isn't harmonic, so its values at that temperature and above are rough.
For Li in F2 53% of the rms force isn't harmonic at 300 K, so that element's motion is rough from there.
No separate long-range electric term is added to the phonons, so the splitting of longitudinal from transverse optical modes is missing at Γ and rough near it.
The potential has no spins, and magnetic scattering is left out.

Wall time and hardware
The phonons, the pair distributions and the neutron spectra together, in the learned potential, for F2 (20 atoms in the cell): 18 s on one H100 and 20 CPU cores, both shared with up to five other calculations.
